# A search for the full decomposition for F1-4: Cs5NaSb2O8

Its self-consistent runs, the preliminary ones and those for corrections included. Energies and band edges depend on the cutoff and k-points, and different programs and functionals share no zero
| Program | Functional | Cutoff (eV) | Cell | Å³/atom | k-points | Energy (eV) | Pressure (GPa) | Largest force (eV/Å) |
| --- | --- | --- | --- | --- | --- | --- | --- | --- |
| VASP | r2scan+rvv10 (spin) | 500 | Cs12Sb4O16 | 25.550 | 5 | −564.87356 |  | 0.0951 |
| VASP | r2scan+rvv10 | 600 | Cs12Sb4O16 | 24.922 | 3 | −564.91133 | −0.054 | 0.0094 |
| VASP | r2scan+rvv10 | 600 | Cs12Sb4O16 | 24.922 | 12 | −564.92032 | −0.058 | 0.0087 |
| VASP | r2scan+rvv10 (spin) | 500 | Na6Sb2O8 | 12.112 | 14 | −146.60357 |  | 0.0642 |
| VASP | r2scan+rvv10 | 600 | Na6Sb2O8 | 11.930 | 8 | −146.61776 | −0.022 | 0.0168 |
| VASP | r2scan+rvv10 | 600 | Na6Sb2O8 | 11.930 | 40 | −146.62027 | −0.018 | 0.0121 |
| VASP | r2scan+rvv10 (spin) | 500 | Cs3Sb1 | 48.190 | 4 | −106.35324 |  | 0.0000 |
| VASP | r2scan+rvv10 | 600 | Cs3Sb1 | 48.067 | 3 | −106.25801 | 0.005 | 0.0000 |
| VASP | r2scan+rvv10 | 600 | Cs3Sb1 | 48.067 | 10 | −106.35521 | −0.278 | 0.0000 |
| VASP | r2scan+rvv10 (spin) | 500 | Cs4Na2Sb2 | 46.099 | 8 | −166.77913 |  | 0.0053 |
| VASP | r2scan+rvv10 | 600 | Cs4Na2Sb2 | 44.365 | 8 | −166.80099 | 0.007 | 0.0050 |
| VASP | r2scan+rvv10 | 600 | Cs4Na2Sb2 | 44.365 | 10 | −166.80690 | 0.030 | 0.0036 |
| VASP | r2scan+rvv10 (spin) | 500 | Cs6Sb2 | 48.222 | 8 | −212.74795 |  | 0.0330 |
| VASP | r2scan+rvv10 | 600 | Cs6Sb2 | 47.911 | 5 | −212.66716 | −0.010 | 0.0057 |
| VASP | r2scan+rvv10 | 600 | Cs6Sb2 | 47.911 | 20 | −212.75653 | −0.112 | 0.0412 |
| VASP | r2scan+rvv10 (spin) | 500 | Cs2Na4Sb2 | 39.161 | 9 | −120.75993 |  | 0.0596 |
| VASP | r2scan+rvv10 | 600 | Cs2Na4Sb2 | 38.072 | 9 | −120.77832 | 0.012 | 0.0033 |
| VASP | r2scan+rvv10 | 600 | Cs2Na4Sb2 | 38.072 | 20 | −120.80550 | 0.010 | 0.0100 |
